# Thermoelectric transport: HfMo3F22, polymorph F1

The nominal charges in HfMo3F22 are Hf +4, Mo +6 and F -1.

Flat bands
The holes and the electrons of F1-1 have a mass over 30, so a band's Seebeck coefficient doesn't apply to them.

No power factor or zT
Neither is given for holes and electrons, since their scattering wasn't calculated.
